# Searches of neighbouring compositions: Zn4Cu5Si2

DFT here is VASP in r²SCAN+rVV10. “The potential” is a learned interatomic potential.

Zn3Cu4Si, as DFT relaxed it:
P-1; a 4.960, b 5.194, c 7.969, α 82.4, β 85.4, γ 74.1
Zn 2i 0.234 0.807 0.019
Zn 2i 0.480 0.048 0.768
Zn 2i 0.731 0.296 0.519
Si 2i 0.986 0.545 0.264
Cu 2i 0.021 0.941 0.729
Cu 2i 0.773 0.686 0.983
Cu 2i 0.518 0.447 0.232
Cu 2i 0.737 0.797 0.519
Zn has 12 neighbours at 2.52–2.68 Å; Cu has 12 neighbours at 2.49–2.70 Å; Si has 12 neighbours at 2.49–2.68 Å.

The relaxation of Zn3Cu4Si on the coarser k-mesh, printed by the script:
step   energy/eV  volume/Å³  force/(eV/Å)  pressure/GPa  cycles
   1  -153.81858    200.672        0.0399        -3.555      15
   2  -153.89208    194.908        0.0234         0.351      16
   3  -153.89227    195.398        0.0063         0.319      13
   4  -153.88808    196.533        0.0158        -0.985      21
   5  -153.89185     195.67        0.0016        -0.429      18
   6   -153.8922    195.514        0.0023        -0.068      20

VASP's OSZICAR for Zn3Cu4Si, on the final 7×7×4 k-mesh:
       N       E                     dE             d eps       ncg     rms          rms(c)
DAV:   1    -0.154000316937E+03   -0.15400E+03   -0.36624E+00 35756   0.271E+01    0.407E+00
DAV:   2    -0.153861333837E+03    0.13898E+00   -0.14032E+00 30412   0.266E+01    0.242E+00
DAV:   3    -0.153845885669E+03    0.15448E-01   -0.23533E-01 25620   0.120E+01    0.130E+00
DAV:   4    -0.153842785424E+03    0.31002E-02   -0.38600E-02 28716   0.549E+00    0.855E-01
DAV:   5    -0.153843438985E+03   -0.65356E-03   -0.14017E-02 34284   0.302E+00    0.240E-01
DAV:   6    -0.153842972646E+03    0.46634E-03   -0.53319E-03 29868   0.214E+00    0.159E-01
DAV:   7    -0.153842971919E+03    0.72633E-06   -0.98951E-04 32532   0.587E-01    0.934E-02
DAV:   8    -0.153842980898E+03   -0.89785E-05   -0.16356E-04 29308   0.223E-01    0.592E-02
DAV:   9    -0.153842993288E+03   -0.12390E-04   -0.10642E-04 31340   0.209E-01    0.292E-02
DAV:  10    -0.153842998307E+03   -0.50191E-05   -0.23579E-05 18468   0.131E-01    0.958E-03
DAV:  11    -0.153842997994E+03    0.31321E-06   -0.28023E-06 13068   0.690E-02
   1 F= -.15384300E+03 E0= -.15383425E+03  d E =-.174973E-01

Zn2Cu3Si, as DFT relaxed it:
Pnma; a 9.230, b 4.092, c 7.758, α 90.0, β 90.0, γ 90.0
Zn 4c 0.542 0.750 0.587
Zn 4c 0.047 0.750 0.253
Si 4c 0.301 0.750 0.072
Cu 4c 0.292 0.750 0.418
Cu 4c 0.286 0.750 0.746
Cu 4c 0.043 0.750 0.581
Zn has 12 neighbours at 2.55–2.73 Å; Cu has 12 neighbours at 2.51–2.73 Å; Si has 12 neighbours at 2.51–2.73 Å.

The relaxation of Zn2Cu3Si on the coarser k-mesh, printed by the script:
step   energy/eV  volume/Å³  force/(eV/Å)  pressure/GPa  cycles
   1  -230.43746    300.486         0.065        -3.336      13
   2  -230.53496     293.45        0.0249        -0.202      15
   3  -230.54064    292.669        0.0162         0.158      15
   4  -230.54134    292.788        0.0067         1.853      14
   5  -230.45355    294.821        0.2158          -1.1      15
   6   -230.5399    293.147        0.0291        -0.194      15
   7  -230.54074     293.05        0.0098        -0.045      18

VASP's OSZICAR for Zn2Cu3Si, on the final 8×5×4 k-mesh:
       N       E                     dE             d eps       ncg     rms          rms(c)
DAV:   1    -0.231443695172E+03   -0.23144E+03   -0.94196E+00 19736   0.253E+01    0.120E+01
DAV:   2    -0.231025963904E+03    0.41773E+00   -0.10379E+01 18776   0.379E+01    0.815E+00
DAV:   3    -0.230578995031E+03    0.44697E+00   -0.18740E+00 20864   0.194E+01    0.177E+00
DAV:   4    -0.230591170138E+03   -0.12175E-01   -0.16666E-01 21112   0.657E+00    0.144E+00
DAV:   5    -0.230592626656E+03   -0.14565E-02   -0.40072E-02 18656   0.324E+00    0.795E-01
DAV:   6    -0.230592054232E+03    0.57242E-03   -0.25771E-02 22328   0.257E+00    0.196E-01
DAV:   7    -0.230592165497E+03   -0.11127E-03   -0.32744E-03 22520   0.721E-01    0.110E-01
DAV:   8    -0.230592168921E+03   -0.34240E-05   -0.58188E-04 21920   0.289E-01    0.505E-02
DAV:   9    -0.230592188998E+03   -0.20077E-04   -0.10192E-04 17752   0.134E-01    0.318E-02
DAV:  10    -0.230592198706E+03   -0.97079E-05   -0.15619E-05  9984   0.889E-02    0.231E-02
DAV:  11    -0.230592205306E+03   -0.66003E-05   -0.19102E-05  9696   0.713E-02
   1 F= -.23059221E+03 E0= -.23058110E+03  d E =-.222186E-01

Zn3Cu3Si, as DFT relaxed it:
Pbcm; a 5.883, b 15.714, c 3.974, α 90.0, β 90.0, γ 90.0
Zn 4d 0.185 0.449 0.750
Zn 4d 0.728 0.312 0.250
Zn 4d 0.759 0.813 0.250
Si 4d 0.767 0.061 0.250
Cu 4d 0.502 0.555 0.750
Cu 4d 0.985 0.189 0.250
Cu 4d 0.481 0.330 0.750
Zn has 8 or 9 neighbours at 2.45–2.81 Å; Cu has 12 neighbours at 2.39–2.98 Å; Si has 8 neighbours at 2.39–2.67 Å.

The relaxation of Zn3Cu3Si on the coarser k-mesh, printed by the script:
step   energy/eV  volume/Å³  force/(eV/Å)  pressure/GPa  cycles
   1  -264.73769    376.328        0.1228        -2.735      14
   2  -264.84519    368.042        0.0181         -0.08      17
   3  -264.84648    367.369        0.0092         0.084      15

VASP's OSZICAR for Zn3Cu3Si, on the final 8×6×2 k-mesh:
       N       E                     dE             d eps       ncg     rms          rms(c)
DAV:   1    -0.268517916899E+03   -0.26852E+03   -0.25159E+01 26680   0.443E+01    0.214E+01
DAV:   2    -0.266984231236E+03    0.15337E+01   -0.39588E+01 23816   0.889E+01    0.163E+01
DAV:   3    -0.264776943972E+03    0.22073E+01   -0.90129E+00 21632   0.410E+01    0.216E+00
DAV:   4    -0.264820813745E+03   -0.43870E-01   -0.60211E-01 23320   0.102E+01    0.217E+00
DAV:   5    -0.264828897289E+03   -0.80835E-02   -0.10890E-01 20148   0.343E+00    0.160E+00
DAV:   6    -0.264829454790E+03   -0.55750E-03   -0.31569E-02 22848   0.334E+00    0.485E-01
DAV:   7    -0.264827403576E+03    0.20512E-02   -0.22501E-02 22764   0.299E+00    0.182E-01
DAV:   8    -0.264827797156E+03   -0.39358E-03   -0.43011E-03 21128   0.585E-01    0.230E-01
DAV:   9    -0.264827777119E+03    0.20036E-04   -0.32906E-04 21608   0.235E-01    0.157E-01
DAV:  10    -0.264827737177E+03    0.39943E-04   -0.89559E-05 20144   0.207E-01    0.101E-01
DAV:  11    -0.264827718764E+03    0.18413E-04   -0.12830E-04 18840   0.186E-01    0.158E-02
DAV:  12    -0.264827720416E+03   -0.16518E-05   -0.34637E-05 11424   0.127E-01
   1 F= -.26482772E+03 E0= -.26481344E+03  d E =-.285525E-01

The lowest states of the two searches for Zn2Cu3Si, in the potential:
group  atoms  Å³/atom  meV/atom
Pnma      24    12.52       0.0
Pnma      24    12.52       0.0
Pm        24    12.56       5.9
Pm        24    12.56       5.9
R32        6    12.92       5.9
R32        6    12.92       5.9
R-3m       6    12.93       6.2
R-3m       6    12.93       6.2
Pm        24    12.54       6.4
Pm        24    12.55       6.7
C2        18    12.94       6.9
P4332     24    12.95       7.1

The lowest of them:
Pnma; a 9.232, b 4.099, c 7.941, α 90.0, β 90.0, γ 90.0
Zn 4c 0.541 0.750 0.587
Zn 4c 0.047 0.750 0.254
Si 4c 0.300 0.750 0.070
Cu 4c 0.292 0.750 0.418
Cu 4c 0.285 0.750 0.743
Cu 4c 0.042 0.750 0.582
Zn has 12 neighbours at 2.56–2.76 Å; Cu has 12 neighbours at 2.52–2.77 Å; Si has 12 neighbours at 2.52–2.77 Å.

The lowest states of the two searches for Zn2Cu2Si, in the potential:
group  atoms  Å³/atom  meV/atom
Cmmm       5    13.34       0.0
Cmmm       5    13.33       0.0
P3m1       5    13.91       2.0
P3m1       5    13.91       2.0
Amm2      10    13.33       4.6
Cm        10    13.62       7.1
P21/c     20    13.91      10.1
P21/c     20    13.91      10.1
Cm        30    13.38      11.2
P1        20    13.40      12.3
Cm        20    13.74      12.9
Cm        20    13.72      13.0

The lowest of them:
Cmmm; a 4.194, b 11.259, c 2.824, α 90.0, β 90.0, γ 90.0
Zn 4j 0.500 0.629 0.500
Si 2c 0.500 0.000 0.500
Cu 4i 0.500 0.820 0.000
Zn has 11 neighbours at 2.55–2.91 Å; Cu has 12 neighbours at 2.47–2.82 Å; Si has 8 neighbours at 2.47–2.55 Å.

The lowest states of the two searches for Zn3Cu4Si2, in the potential:
group  atoms  Å³/atom  meV/atom
Cmmm       9    13.03       0.0
Cmmm       9    13.03       0.0
P1        18    13.01       2.9
P1        27    13.01       3.0
P1        27    13.01       3.3
P1        27    12.99       5.4
Pm        27    13.04       7.0
Amm2      18    13.01       7.8
Pm        18    13.01      10.1
Pm        18    13.01      10.1
Cmmm       9    13.48      10.2
Cmmm       9    13.48      10.2

The lowest of them:
Cmmm; a 7.322, b 12.093, c 2.649, α 90.0, β 90.0, γ 90.0
Zn 4j 0.500 0.785 0.500
Zn 2d 0.000 0.000 0.500
Si 4h 0.659 0.000 0.500
Cu 8p 0.201 0.147 0.000
Zn has 10 or 12 neighbours at 2.50–2.69 Å; Cu has 12 neighbours at 2.45–2.94 Å; Si has 8 neighbours at 2.33–2.65 Å.

The lowest states of the two searches for Zn3Cu3Si, in the potential:
group  atoms  Å³/atom  meV/atom
Pbcm      28    13.44       0.0
Pnma      28    13.36       6.3
P1        28    13.39       6.7
Amm2       7    13.50       7.0
Pm        28    13.46       7.0
P63/m     14    12.75       7.3
P63/m     14    12.75       7.3
Pm        28    13.39       8.2
Pmma      14    13.51       8.2
P1        14    13.37       8.5
P1        14    13.37       8.6
Imma      14    13.51       8.9

The lowest of them:
Pbcm; a 5.943, b 15.819, c 4.003, α 90.0, β 90.0, γ 90.0
Zn 4d 0.180 0.451 0.750
Zn 4d 0.727 0.313 0.250
Zn 4d 0.761 0.814 0.250
Si 4d 0.764 0.061 0.250
Cu 4d 0.504 0.554 0.750
Cu 4d 0.984 0.189 0.250
Cu 4d 0.478 0.332 0.750
Zn has 7 to 9 neighbours at 2.47–2.83 Å; Cu has 12 neighbours at 2.39–3.03 Å; Si has 8 neighbours at 2.39–2.68 Å.

The lowest states of the two searches for Zn3Cu4Si, in the potential:
group  atoms  Å³/atom  meV/atom
P-1       16    12.54       0.0
P-1       16    12.54       0.0
P21/m     16    12.55       0.2
P21/m     16    12.55       0.2
P-1       16    12.56       0.9
C2/m      16    12.54       1.3
P21/m     16    12.56       1.3
P-1       32    12.56       1.4
Cm        32    12.55       2.1
P1        32    12.56       2.5
Pm        24    12.55       3.5
P1        32    12.56       3.6

The lowest of them:
P-1; a 4.982, b 5.232, c 8.095, α 82.1, β 85.2, γ 74.0
Zn 2i 0.234 0.807 0.019
Zn 2i 0.480 0.049 0.767
Zn 2i 0.731 0.296 0.518
Si 2i 0.986 0.543 0.263
Cu 2i 0.020 0.942 0.730
Cu 2i 0.772 0.686 0.983
Cu 2i 0.517 0.447 0.232
Cu 2i 0.737 0.798 0.519
Zn has 12 neighbours at 2.55–2.71 Å; Cu has 12 neighbours at 2.51–2.71 Å; Si has 12 neighbours at 2.51–2.71 Å.

The lowest states of the two searches for ZnCu2Si, in the potential:
group  atoms  Å³/atom  meV/atom
Cm        20    13.21       0.0
Pnma      16    13.02       0.9
Cm        20    13.22       2.5
P1        20    13.20       3.8
Pm        20    13.22       5.1
P1        16    13.46       5.3
P1        20    13.26       5.5
P1        20    13.20       5.5
P1        20    13.22       6.1
Pnma      16    13.09       6.2
C2/m       8    13.51       6.5
Cm         8    13.42       7.7

The lowest of them:
Cm; a 11.968, b 3.995, c 11.776, α 90.0, β 110.2, γ 90.0
Zn 2a 0.257 0.000 0.760
Zn 2a 0.930 0.000 0.773
Zn 2a 0.601 0.000 0.002
Zn 2a 0.890 0.000 0.500
Zn 2a 0.922 0.500 0.280
Si 2a 0.073 0.500 0.746
Si 2a 0.752 0.000 0.260
Si 2a 0.070 0.000 0.240
Si 2a 0.132 0.000 0.511
Si 2a 0.866 0.500 0.004
Cu 2a 0.989 0.000 0.012
Cu 2a 0.865 0.500 0.622
Cu 2a 0.138 0.000 0.890
Cu 2a 0.271 0.500 0.892
Cu 2a 0.228 0.500 0.624
Cu 2a 0.015 0.500 0.518
Cu 2a 0.856 0.000 0.128
Cu 2a 0.135 0.500 0.382
Cu 2a 0.774 0.500 0.392
Cu 2a 0.714 0.500 0.126
Zn has 6 or 8 neighbours at 2.39–2.89 Å; Cu has 10 to 12 neighbours at 2.30–2.96 Å; Si has 6 to 9 neighbours at 2.30–2.81 Å.
